# Thermal expansion and heat capacity: K2NaCa6Ta6Tl2CuO24, polymorph F2

The nominal charges in K2NaCa6Ta6Tl2CuO24 are K +1, Na +1, Ca +2, Ta +5, Tl +1, Cu +1 and O -2.

Thermal expansion and heat capacity of polymorph F2, from harmonic phonons in the learned potential
Polymorph F2's values are those of ordering F2-1 (Cm, 42 atoms) alone. It stands for 100% of the weight at 300 K, which is its own and that of any other orderings that weren't calculated and are assigned to it. It is periodic, so disorder among the sites isn't included.
| At 300 K | Value | Error bar | The bar covers |
| --- | --- | --- | --- |
| Volume expansion, first order (10⁻⁶/K) | 26.1 | ±9.8 | supercell, mesh and strain; the two theories |
| Volume expansion, quasi-harmonic over volume (10⁻⁶/K) | 18.8 | ±7.4 | the two theories; the fit's range |
| Grüneisen parameter, αBV/Cv | 0.84 | ±0.32 | supercell, mesh and strain; the two theories |
| Cp (J/(K mol of atoms)) | 19.78 | ±0.16 | supercell, mesh and strain; the expansion's bar |
| Vibrational entropy (J/(K mol of atoms)) | 23.05 | ±0.01 | supercell, mesh and strain |
| Static bulk modulus (GPa) | 65.5 | ±0.3 | supercell, mesh and strain |
| Bulk modulus, quasi-harmonic over volume (GPa) | 63.9 | ±0.8 | the fit's range |
| Cp (J/(g K)) | 0.364 | ±0.003 | supercell, mesh and strain; the expansion's bar |
| Debye temperature of the hot limit, from the mean square frequency (K) | 734 | not calculated | nothing |

Linear expansion of F2 at 300 K, to first order (10⁻⁶/K)
| Run | Along a | Along b | Along c | Least principal value | Middle | Greatest |
| --- | --- | --- | --- | --- | --- | --- |
| Main | 12.5 | 6.7 | 11.2 | 2.5 | 6.7 | 16.9 |
| Repeated with other settings | 8.3 | 2.7 | 11.1 | 2.7 | 4.0 | 12.9 |

Against temperature
| T (K) | Volume expansion, first order (10⁻⁶/K) | Volume expansion, quasi-harmonic over volume (10⁻⁶/K) | Cp, first order (J/(g K)) | Bulk modulus, quasi-harmonic over volume (GPa) |
| --- | --- | --- | --- | --- |
| 100 | 14.0 | 7.2 | 0.169 | 64.8 |
| 200 | 22.0 | 14.6 | 0.296 | 64.4 |
| 300 | 26.1 | 18.8 | 0.364 | 63.9 |
| 400 | 28.3 | 21.1 | 0.401 | 63.3 |
| 600 | 30.2 | 23.4 | 0.436 | 62.1 |
| 900 | 31.2 | 25.1 | 0.457 | 60.3 |

Sources of the error bar on the first-order volume expansion of F2, added in quadrature
| Source | Arithmetic | Change (10⁻⁶/K) |
| --- | --- | --- |
| supercell, mesh and strain | 19.63 − 26.13 | −6.50 |
| the two theories | 18.78 − 26.13 | −7.35 |

Limits and warnings
No bar covers anharmonicity beyond the quasi-harmonic level or the functional's error.
Even at 100 K the two routes give 14.0 and 7.2 × 10⁻⁶/K for F2, so their difference may be partly numerical.
With the force constants interpolated between the supercell's own wave vectors, F2 has imaginary modes down to 0.49i THz, which are left out of any sum that meets them. At q = (0, −2/5, 0) in the conventional cell's reciprocal axes, interpolation gives 0.49i THz, and a supercell that holds that wave vector gives 0.27 THz. So that mode is an artefact of the interpolation. False softness tends to overstate the atoms' thermal motion, and makes other values that hang on the lowest modes less sure.
For K in F2 49% of the rms force isn't harmonic at 300 K, so that element's motion is rough from there.
No separate long-range electric term is added to the phonons, so the splitting of longitudinal from transverse optical modes is missing at Γ and rough near it.
Values above room temperature assume that the phase survives.

Wall time and hardware
The relaxation and the phonons at rest, under strain and at each volume, with their tests, in the learned potential, for F2 (42 atoms in the cell): 167 s on one H100 and 20 CPU cores, both shared with up to five other calculations.
